# Searches of neighbouring compositions: Hf8GaMo4

DFT here is VASP in r²SCAN+rVV10. “The potential” is a learned interatomic potential.

Hf9GaMo4, as DFT relaxed it:
P63/mmc; a 8.616, b 8.616, c 8.644, α 90.0, β 90.0, γ 120.0
Hf 12k 0.197 0.803 0.955
Hf 6h 0.539 0.461 0.750
Ga 2d 0.333 0.667 0.750
Mo 6h 0.890 0.110 0.750
Mo 2a 0.000 0.000 0.000
Hf has 13 or 14 neighbours at 2.69–3.54 Å; Ga has 9 neighbours at 2.69–3.07 Å; Mo has 12 neighbours at 2.71–3.11 Å.

The relaxation of Hf9GaMo4 on the coarser k-mesh, printed by the script:
step    energy/eV  volume/Å³  force/(eV/Å)  pressure/GPa  cycles
   1   -1095.1269    561.877        0.0951        -1.606      24
   2  -1095.16004    555.659        0.0103         0.072      12

VASP's OSZICAR for Hf9GaMo4, on the final 5×5×4 k-mesh:
       N       E                     dE             d eps       ncg     rms          rms(c)
DAV:   1    -0.109543175748E+04   -0.10954E+04   -0.22024E+01  7328   0.146E+01    0.188E+02
DAV:   2    -0.109528346885E+04    0.14829E+00   -0.14398E+00 10472   0.462E+00    0.137E+02
DAV:   3    -0.109692609922E+04   -0.16426E+01   -0.71461E+00 10400   0.914E+00    0.396E+01
DAV:   4    -0.109529472674E+04    0.16314E+01   -0.10675E+01 10336   0.910E+00    0.211E+01
DAV:   5    -0.109521825411E+04    0.76473E-01   -0.12416E+00  9256   0.305E+00    0.261E+00
DAV:   6    -0.109523952212E+04   -0.21268E-01   -0.20564E-01 10480   0.956E-01    0.457E+00
DAV:   7    -0.109524424654E+04   -0.47244E-02   -0.19130E-02  9976   0.519E-01    0.510E+00
DAV:   8    -0.109524691210E+04   -0.26656E-02   -0.72139E-03 10456   0.244E-01    0.246E+00
DAV:   9    -0.109524265342E+04    0.42587E-02   -0.12275E-02 10096   0.326E-01    0.263E+00
DAV:  10    -0.109524096533E+04    0.16881E-02   -0.53762E-03 10224   0.207E-01    0.146E+00
DAV:  11    -0.109524067037E+04    0.29496E-03   -0.84816E-04  8824   0.842E-02    0.926E-01
DAV:  12    -0.109524068931E+04   -0.18940E-04   -0.66427E-05  6968   0.235E-02    0.910E-01
DAV:  13    -0.109524055404E+04    0.13527E-03   -0.11570E-04  8288   0.343E-02    0.976E-01
DAV:  14    -0.109524028004E+04    0.27400E-03   -0.65944E-04  9616   0.781E-02    0.599E-01
DAV:  15    -0.109524025773E+04    0.22309E-04   -0.98768E-05  8648   0.268E-02    0.476E-01
DAV:  16    -0.109524025950E+04   -0.17682E-05   -0.47464E-06  4504   0.105E-02
   1 F= -.10952403E+04 E0= -.10951945E+04  d E =-.915097E-01

Hf4GaMo7, as DFT relaxed it:
Pnnm; a 8.730, b 9.109, c 5.302, α 90.0, β 90.0, γ 90.0
Hf 4g 0.935 0.165 0.500
Hf 4g 0.439 0.832 0.500
Ga 2d 0.000 0.500 0.500
Mo 8h 0.251 0.586 0.244
Mo 4g 0.251 0.829 0.000
Mo 2a 0.000 0.000 0.000
Hf has 16 neighbours at 3.07–3.26 Å; Ga has 12 neighbours at 2.67–3.11 Å; Mo has 12 neighbours at 2.57–3.13 Å.

The relaxation of Hf4GaMo7 on the coarser k-mesh, printed by the script:
step   energy/eV  volume/Å³  force/(eV/Å)  pressure/GPa  cycles
   1  -780.03573    426.207        0.1117        -2.114      21
   2  -780.07854    421.361         0.024         0.153      13
   3   -780.0801    421.632        0.0043         0.013      16

VASP's OSZICAR for Hf4GaMo7, on the final 6×4×4 k-mesh:
       N       E                     dE             d eps       ncg     rms          rms(c)
DAV:   1    -0.780612936501E+03   -0.78061E+03   -0.14124E+01 20176   0.162E+01    0.121E+02
DAV:   2    -0.780956313825E+03   -0.34338E+00   -0.88750E+00 21616   0.134E+01    0.816E+01
DAV:   3    -0.802621443845E+03   -0.21665E+02   -0.14374E+02 23168   0.421E+01    0.235E+01
DAV:   4    -0.779677113025E+03    0.22944E+02   -0.36269E+01 21448   0.193E+01    0.767E+00
DAV:   5    -0.779868433194E+03   -0.19132E+00   -0.11265E+01 22464   0.838E+00    0.844E+00
DAV:   6    -0.780033432774E+03   -0.16500E+00   -0.85637E-01 21184   0.321E+00    0.326E+00
DAV:   7    -0.780045963018E+03   -0.12530E-01   -0.16397E-01 22856   0.105E+00    0.244E+00
DAV:   8    -0.780046792804E+03   -0.82979E-03   -0.24219E-02 21016   0.588E-01    0.123E+00
DAV:   9    -0.780041392207E+03    0.54006E-02   -0.19484E-02 21752   0.777E-01    0.500E-01
DAV:  10    -0.780041879107E+03   -0.48690E-03   -0.47054E-03 21528   0.228E-01    0.444E-01
DAV:  11    -0.780041928808E+03   -0.49702E-04   -0.69916E-04 20848   0.862E-02    0.379E-01
DAV:  12    -0.780041789776E+03    0.13903E-03   -0.26518E-04 18360   0.965E-02    0.309E-01
DAV:  13    -0.780041814835E+03   -0.25058E-04   -0.71641E-05 18048   0.273E-02    0.120E-01
DAV:  14    -0.780041820601E+03   -0.57665E-05   -0.96708E-06 10160   0.227E-02
   1 F= -.78004182E+03 E0= -.77999471E+03  d E =-.942148E-01

Hf9Mo4, as DFT relaxed it:
P63/mmc; a 8.577, b 8.577, c 8.254, α 90.0, β 90.0, γ 120.0
Hf 6h 0.906 0.453 0.250
Hf 12k 0.408 0.204 0.564
Mo 6h 0.224 0.112 0.250
Mo 2a 0.000 0.000 0.000
Hf has 12 or 13 neighbours at 2.85–3.33 Å; Mo has 12 neighbours at 2.65–3.08 Å.

The relaxation of Hf9Mo4 on the coarser k-mesh, printed by the script:
step    energy/eV  volume/Å³  force/(eV/Å)  pressure/GPa  cycles
   1  -1069.57847     531.88        0.1151        -1.591      15
   2  -1069.61738    525.489        0.0151         0.109      16
   3  -1069.61757    525.891        0.0017         0.017      15

VASP's OSZICAR for Hf9Mo4, on the final 4×5×5 k-mesh:
       N       E                     dE             d eps       ncg     rms          rms(c)
DAV:   1    -0.107019313393E+04   -0.10702E+04   -0.22262E+01  7200   0.147E+01    0.196E+02
DAV:   2    -0.106988786521E+04    0.30527E+00   -0.39214E+00  9712   0.639E+00    0.141E+02
DAV:   3    -0.107929075236E+04   -0.94029E+01   -0.46506E+01  9712   0.176E+01    0.252E+01
DAV:   4    -0.106865939786E+04    0.10631E+02   -0.60674E+01  9904   0.171E+01    0.207E+01
DAV:   5    -0.106964505585E+04   -0.98566E+00   -0.54191E+00  8000   0.509E+00    0.102E+01
DAV:   6    -0.106965366891E+04   -0.86131E-02   -0.56231E-01  9584   0.214E+00    0.332E+00
DAV:   7    -0.106965726297E+04   -0.35941E-02   -0.75416E-02  8856   0.781E-01    0.207E+00
DAV:   8    -0.106965851709E+04   -0.12541E-02   -0.13397E-02  9368   0.411E-01    0.908E-01
DAV:   9    -0.106965801211E+04    0.50497E-03   -0.29457E-03  9600   0.205E-01    0.754E-01
DAV:  10    -0.106965781991E+04    0.19221E-03   -0.18319E-03  9272   0.156E-01    0.354E-01
DAV:  11    -0.106965787195E+04   -0.52040E-04   -0.28731E-04  7760   0.432E-02    0.159E-01
DAV:  12    -0.106965786664E+04    0.53124E-05   -0.56941E-05  6784   0.308E-02
   1 F= -.10696579E+04 E0= -.10695974E+04  d E =-.121032E+00

HfMo, as DFT relaxed it:
Fd-3m (origin choice 1); a 12.234, b 12.234, c 12.234, α 90.0, β 90.0, γ 90.0
Hf 48f 0.500 0.692 0.500
Mo 16c 0.125 0.125 0.125
Mo 32e 0.417 0.917 0.417
Hf has 14 neighbours at 2.91–3.32 Å; Mo has 12 neighbours at 2.64–3.11 Å.

The relaxation of HfMo on the coarser k-mesh, printed by the script:
step   energy/eV  volume/Å³  force/(eV/Å)  pressure/GPa  cycles
   1  -892.11625    461.318        0.2823        -1.442      13
   2  -892.14562    458.013         0.053          0.03      12
   3  -892.14668    457.806         0.008         0.012      17

VASP's OSZICAR for HfMo, on the final 5×5×5 k-mesh:
       N       E                     dE             d eps       ncg     rms          rms(c)
DAV:   1    -0.892847120748E+03   -0.89285E+03   -0.19524E+01  5472   0.171E+01    0.166E+02
DAV:   2    -0.892958274937E+03   -0.11115E+00   -0.10348E+01  6232   0.136E+01    0.103E+02
DAV:   3    -0.909248153961E+03   -0.16290E+02   -0.11450E+02  6200   0.355E+01    0.289E+01
DAV:   4    -0.890581841840E+03    0.18666E+02   -0.59322E+01  6104   0.231E+01    0.437E+00
DAV:   5    -0.892125218749E+03   -0.15434E+01   -0.53292E+00  5448   0.611E+00    0.363E+00
DAV:   6    -0.892186310503E+03   -0.61092E-01   -0.58634E-01  6360   0.195E+00    0.514E+00
DAV:   7    -0.892185698220E+03    0.61228E-03   -0.43023E-02  5656   0.674E-01    0.465E-01
DAV:   8    -0.892186246055E+03   -0.54783E-03   -0.16188E-02  5992   0.541E-01    0.387E-01
DAV:   9    -0.892185833567E+03    0.41249E-03   -0.29000E-03  6320   0.245E-01    0.128E-01
DAV:  10    -0.892185861756E+03   -0.28190E-04   -0.59979E-04  5176   0.688E-02    0.749E-02
DAV:  11    -0.892185878494E+03   -0.16738E-04   -0.12989E-04  4720   0.326E-02    0.309E-02
DAV:  12    -0.892185879873E+03   -0.13790E-05   -0.27325E-05  3424   0.204E-02
   1 F= -.89218588E+03 E0= -.89213534E+03  d E =-.101071E+00

Hf3Ga3Mo2, as DFT relaxed it:
P63/mcm; a 7.785, b 7.785, c 5.281, α 90.0, β 90.0, γ 120.0
Hf 6g 0.000 0.749 0.750
Ga 6g 0.601 0.601 0.750
Mo 4d 0.333 0.667 0.500
Hf has 15 neighbours at 2.72–3.39 Å; Ga has 9 neighbours at 2.72–2.88 Å; Mo has 14 neighbours at 2.64–3.25 Å.

The relaxation of Hf3Ga3Mo2 on the coarser k-mesh, printed by the script:
step   energy/eV  volume/Å³  force/(eV/Å)  pressure/GPa  cycles
   1  -465.28954    278.725        0.2385        -1.198      14
   2   -465.3175    276.796        0.0545         0.184      11
   3   -465.3186    276.986        0.0053         0.096      13
   4  -465.31842    277.184        0.0016        -0.107      14
   5  -465.31861    277.081        0.0041         0.542      13
   6  -465.31832    277.167        0.0005        -0.086      15

VASP's OSZICAR for Hf3Ga3Mo2, on the final 6×5×5 k-mesh:
       N       E                     dE             d eps       ncg     rms          rms(c)
DAV:   1    -0.465349895607E+03   -0.46535E+03   -0.88102E+00  5656   0.131E+01    0.970E+01
DAV:   2    -0.465357531727E+03   -0.76361E-02   -0.92522E-01  8104   0.436E+00    0.674E+01
DAV:   3    -0.465424172701E+03   -0.66641E-01   -0.37636E-01  7408   0.260E+00    0.744E+00
DAV:   4    -0.465421789541E+03    0.23832E-02   -0.50272E-01  7680   0.275E+00    0.202E+00
DAV:   5    -0.465361254068E+03    0.60535E-01   -0.13485E-01  7544   0.155E+00    0.188E+00
DAV:   6    -0.465367631325E+03   -0.63773E-02   -0.31989E-02  8056   0.488E-01    0.286E+00
DAV:   7    -0.465367060030E+03    0.57129E-03   -0.38172E-03  8184   0.219E-01    0.153E+00
DAV:   8    -0.465366648702E+03    0.41133E-03   -0.69045E-04  7448   0.843E-02    0.720E-01
DAV:   9    -0.465366453183E+03    0.19552E-03   -0.51256E-04  6832   0.465E-02    0.439E-01
DAV:  10    -0.465366471906E+03   -0.18723E-04   -0.82720E-05  5736   0.287E-02    0.196E-01
DAV:  11    -0.465366518345E+03   -0.46439E-04   -0.76987E-05  6208   0.200E-02    0.159E-01
DAV:  12    -0.465366487549E+03    0.30796E-04   -0.10888E-05  4592   0.119E-02    0.213E-02
DAV:  13    -0.465366477903E+03    0.96461E-05   -0.37134E-06  3680   0.733E-03    0.413E-02
DAV:  14    -0.465366480498E+03   -0.25955E-05   -0.96784E-07  3224   0.610E-03
   1 F= -.46536648E+03 E0= -.46534465E+03  d E =-.436584E-01

Mo, as DFT relaxed it:
Im-3m; a 3.146, b 3.146, c 3.146, α 90.0, β 90.0, γ 90.0
Mo 2a 0.000 0.000 0.000
Mo has 14 neighbours at 2.72–3.15 Å.

The relaxation of Mo on the coarser k-mesh, printed by the script:
step  energy/eV  volume/Å³  force/(eV/Å)  pressure/GPa  cycles
   1  -26.61289     15.892             0        -5.624       7
   2   -26.6192     15.522             0         0.324      10
   3  -26.64099     15.522             0         0.824       7
   4  -26.64114      15.57             0        -0.057      11

VASP's OSZICAR for Mo, on the final 15×15×15 k-mesh:
       N       E                     dE             d eps       ncg     rms          rms(c)
DAV:   1    -0.266424461521E+02   -0.26642E+02   -0.16699E-01  7272   0.374E+00    0.505E-01
DAV:   2    -0.266424479854E+02   -0.18333E-05   -0.33551E-03  9464   0.650E-01    0.227E-01
DAV:   3    -0.266427082259E+02   -0.26024E-03   -0.53452E-04  9280   0.276E-01    0.750E-02
DAV:   4    -0.266427752584E+02   -0.67032E-04   -0.46792E-05  7512   0.562E-02    0.307E-02
DAV:   5    -0.266427857328E+02   -0.10474E-04   -0.11129E-05  7016   0.204E-02    0.491E-03
DAV:   6    -0.266427869098E+02   -0.11770E-05   -0.58028E-07  8856   0.597E-03    0.155E-03
DAV:   7    -0.266427867994E+02    0.11037E-06   -0.35463E-08  5144   0.168E-03
   1 F= -.26642787E+02 E0= -.26641138E+02  d E =-.329710E-02

The lowest states of the two searches for Hf8Ga2Mo3, in the potential:
group   atoms  Å³/atom  meV/atom
I4mm       13    19.30       0.0
Cm         26    19.25       2.3
I4/mmm     13    19.32       4.9
I4mm       13    19.23       5.2
I4mm       13    19.23       5.7
P4mm       26    19.26       8.0
Cm         13    19.28      15.9
Cm         13    19.28      21.7
Cm         13    19.28      23.4
C2/m       13    19.27      27.2
Cm         26    19.29      28.8
Cm         26    19.28      29.4

The lowest of them:
I4mm; a 3.379, b 3.379, c 43.939, α 90.0, β 90.0, γ 90.0
Hf 2a 0.500 0.500 0.374
Hf 2a 0.500 0.500 0.444
Hf 2a 0.000 0.000 0.492
Hf 2a 0.500 0.500 0.062
Hf 2a 0.500 0.500 0.137
Hf 2a 0.500 0.500 0.207
Hf 2a 0.500 0.500 0.282
Hf 2a 0.000 0.000 0.327
Ga 2a 0.000 0.000 0.244
Ga 2a 0.000 0.000 0.100
Mo 2a 0.000 0.000 0.409
Mo 2a 0.000 0.000 0.027
Mo 2a 0.000 0.000 0.172
Hf has 12 to 14 neighbours at 2.84–3.38 Å; Ga has 9 or 10 neighbours at 2.88–3.20 Å; Mo has 8 neighbours at 2.84–2.85 Å.

The lowest states of the two searches for Hf9GaMo3, in the potential:
group    atoms  Å³/atom  meV/atom
C2/m        26    20.14       0.0
P21/m       26    19.88      25.7
Cm          13    19.87      28.2
Cm          13    19.87      28.2
C2          13    20.12      29.5
Cm          13    19.85      32.7
Cm          13    19.84      34.6
Cm          26    19.88      34.9
P63/mmc     26    20.31      35.2
Cm          13    19.90      35.8
Cm          26    20.34      35.9
Cm          13    19.93      37.6

The lowest of them:
C2/m; a 9.084, b 5.199, c 22.623, α 90.0, β 101.4, γ 90.0
Hf 4i 0.593 0.500 0.359
Hf 4i 0.468 0.500 0.112
Hf 4i 0.142 0.500 0.112
Hf 4i 0.399 0.000 0.304
Hf 4i 0.260 0.500 0.359
Hf 4i 0.332 0.000 0.168
Hf 4i 0.270 0.000 0.041
Hf 4i 0.473 0.000 0.435
Hf 4i 0.334 0.500 0.500
Ga 4g 0.000 0.250 0.000
Mo 8j 0.616 0.750 0.236
Mo 4i 0.366 0.500 0.236
Hf has 11 to 14 neighbours at 2.77–3.54 Å; Ga has 10 neighbours at 2.60–2.91 Å; Mo has 12 neighbours at 2.60–3.15 Å.

The lowest of them:
P-1; a 5.590, b 5.651, c 8.201, α 89.5, β 76.0, γ 83.9
Hf 2i 0.620 0.811 0.727
Hf 2i 0.340 0.689 0.115
Hf 2i 0.147 0.560 0.806
Hf 2i 0.890 0.947 0.353
Mo 2i 0.799 0.896 0.034
Mo 2i 0.443 0.708 0.433
Mo 1g 0.000 0.500 0.500
Hf has 11 or 14 neighbours at 2.76–3.42 Å; Mo has 8 or 10 neighbours at 2.58–3.31 Å.

The lowest states of the two searches for Hf9Mo4, in the potential:
group    atoms  Å³/atom  meV/atom
P63/mmc     26    20.46       0.0
P63/mmc     26    20.46       0.0
C2/m        13    19.86      38.9
P-1         13    19.84      39.1
P-1         13    19.84      39.1
P-1         13    19.79      39.5
I-43m       26    20.39      41.4
I-43m       26    20.39      41.4
P-1         13    19.86      41.5
P-1         13    19.86      41.5
C2/m        13    19.88      42.0
C2/m        13    19.86      42.9

The lowest of them:
P63/mmc; a 8.606, b 8.606, c 8.292, α 90.0, β 90.0, γ 120.0
Hf 6h 0.908 0.454 0.250
Hf 12k 0.408 0.204 0.562
Mo 6h 0.224 0.112 0.250
Mo 2a 0.000 0.000 0.000
Hf has 12 or 13 neighbours at 2.86–3.34 Å; Mo has 12 neighbours at 2.66–3.08 Å.

The lowest states of the two searches for Hf9GaMo4, in the potential:
group    atoms  Å³/atom  meV/atom
P63/mmc     28    20.07       0.0
P63/mmc     28    20.07       0.0
Cm          28    20.09      50.4
P1          28    20.09      52.5
P1          28    20.09      52.5
Amm2        28    20.02      54.8
P1          28    20.10      56.8
P1          28    20.10      56.8
Cm          28    20.10      57.1
Amm2        28    20.02      58.5
Cm          28    20.06      58.6
Cm          28    20.06      58.6

The lowest of them:
P63/mmc; a 8.643, b 8.643, c 8.685, α 90.0, β 90.0, γ 120.0
Hf 12k 0.197 0.803 0.954
Hf 6h 0.539 0.461 0.750
Ga 2d 0.333 0.667 0.750
Mo 6h 0.890 0.110 0.750
Mo 2a 0.000 0.000 0.000
Hf has 13 or 14 neighbours at 2.70–3.54 Å; Ga has 9 neighbours at 2.70–3.08 Å; Mo has 12 neighbours at 2.73–3.12 Å.

The lowest states of the two searches for Hf6Ga2Mo, in the potential:
group  atoms  Å³/atom  meV/atom
Fmmm       9    19.66       0.0
Fmmm       9    19.66       0.0
C2/m      18    19.67       5.2
C2/m       9    19.68       9.2
C2/m       9    19.68       9.2
C2        27    19.70      13.1
Immm       9    19.71      13.4
P-1       18    19.70      13.4
P-1       18    19.70      13.4
P1        27    19.70      15.0
P-1       18    19.71      15.6
Fmm2      27    19.72      15.9

The lowest of them:
Fmmm; a 4.582, b 11.334, c 13.628, α 90.0, β 90.0, γ 90.0
Hf 16m 0.000 0.346 0.832
Hf 8h 0.000 0.163 0.000
Ga 8i 0.000 0.000 0.846
Mo 4b 0.500 0.000 0.000
Hf has 12 or 13 neighbours at 2.79–3.49 Å; Ga has 10 neighbours at 2.79–3.10 Å; Mo has 8 neighbours at 2.88–2.94 Å.

The lowest states of the two searches for Hf4GaMo, in the potential:
group  atoms  Å³/atom  meV/atom
Pmmn      24    19.64       0.0
C2/m      24    19.65       0.3
P-1       12    19.62       1.0
P-1       12    19.62       1.0
C2/m       6    19.66       1.2
C2/m       6    19.66       1.2
Imma      12    19.68       1.9
Imma      12    19.68       1.9
P-1       18    19.67       1.9
P-1       18    19.67       1.9
F-43m     24    20.25       3.4
P1        18    19.62       3.6

The lowest of them:
Pmmn (origin choice 1); a 4.643, b 10.831, c 9.371, α 90.0, β 90.0, γ 90.0
Hf 4e 0.000 0.346 0.241
Hf 4e 0.000 0.156 0.497
Hf 4e 0.000 0.154 0.990
Hf 4e 0.000 0.345 0.744
Ga 2b 0.000 0.500 0.484
Ga 2a 0.000 0.000 0.232
Mo 2a 0.500 0.500 0.262
Mo 2b 0.500 0.000 0.012
Hf has 13 neighbours at 2.82–3.41 Å; Ga has 10 neighbours at 2.82–3.12 Å; Mo has 8 neighbours at 2.82–2.90 Å.

The lowest states of the two searches for Hf2GaMo3, in the potential:
group    atoms  Å³/atom  meV/atom
P63/mmc     12    17.52       0.0
P63/mmc     12    17.52       0.0
P63/mmc     24    17.52       3.4
P63/mmc     24    17.52       3.4
P1          24    17.60       3.6
P1          24    17.61       4.7
P1          24    17.61       4.7
Amm2        12    17.68       4.9
Amm2        12    17.68       4.9
Cm          24    17.60       5.9
R-3m         6    17.51       8.1
P1          24    17.59       8.2

The lowest of them:
P63/mmc; a 5.258, b 5.258, c 8.781, α 90.0, β 90.0, γ 120.0
Hf 4f 0.333 0.667 0.935
Ga 2a 0.000 0.000 0.000
Mo 6h 0.829 0.171 0.750
Hf has 16 neighbours at 3.09–3.26 Å; Ga has 12 neighbours at 2.69–3.09 Å; Mo has 12 neighbours at 2.56–3.13 Å.

The lowest states of the two searches for Hf4GaMo7, in the potential:
group  atoms  Å³/atom  meV/atom
Pnnm      24    17.76       0.0
Amm2      24    17.81       1.1
P-3m1     12    17.75       4.0
P-3m1     12    17.74       4.0
Imm2      24    17.76       4.0
C2/m      12    17.76       4.5
C2/m      12    17.76       4.5
Cmcm      24    17.84       5.1
Cmcm      24    17.84       5.1
C2        24    17.76       6.0
Ama2      24    17.77       8.0
Cm        24    17.75       8.6

The lowest of them:
Pnnm; a 8.736, b 9.192, c 5.308, α 90.0, β 90.0, γ 90.0
Hf 4g 0.935 0.165 0.500
Hf 4g 0.439 0.831 0.500
Ga 2d 0.000 0.500 0.500
Mo 8h 0.251 0.585 0.245
Mo 4g 0.251 0.829 0.000
Mo 2a 0.000 0.000 0.000
Hf has 16 neighbours at 3.09–3.28 Å; Ga has 12 neighbours at 2.68–3.13 Å; Mo has 12 neighbours at 2.59–3.14 Å.

The lowest states of the two searches for Hf3Ga, in the potential:
group  atoms  Å³/atom  meV/atom
I-4       16    20.66       0.0
I-4       16    20.66       0.0
Cmcm       8    20.52       7.1
Cmcm       8    20.52       7.1
P-4n2     64    20.67      19.8
P-4n2     64    20.67      19.8
P1        64    20.67      23.3
P1        64    20.68      26.4
P1        64    20.67      27.6
P1        64    20.67      30.5
P1        64    20.67      30.6
Cm        32    20.50      31.5

The lowest of them:
I-4; a 10.978, b 10.978, c 5.487, α 90.0, β 90.0, γ 90.0
Hf 8g 0.391 0.416 0.281
Hf 8g 0.972 0.642 0.021
Hf 8g 0.283 0.316 0.753
Ga 8g 0.962 0.706 0.527
Hf has 12 or 13 neighbours at 2.75–3.53 Å; Ga has 9 neighbours at 2.75–2.98 Å.

The lowest states of the two searches for Hf2Mo, in the potential:
group  atoms  Å³/atom  meV/atom
P21/m     18    19.90       0.0
C2/m       6    19.64       2.4
C2/m       6    19.64       2.4
C2/m      12    19.65       5.2
P1        18    19.65      14.2
C2/m       9    19.63      16.1
Cmcm       6    19.68      18.2
Cmcm       6    19.68      18.2
P-1       12    19.63      19.0
P-1       18    19.66      20.2
P1        24    19.63      20.4
P1        24    19.62      21.4

The lowest of them:
P21/m; a 5.423, b 8.669, c 7.720, α 90.0, β 99.3, γ 90.0
Hf 2e 0.521 0.250 0.752
Hf 2e 0.879 0.250 0.055
Hf 4f 0.371 0.078 0.112
Hf 4f 0.044 0.056 0.699
Mo 2e 0.199 0.250 0.405
Mo 2e 0.281 0.750 0.593
Mo 2d 0.500 0.000 0.500
Hf has 13 or 15 neighbours at 2.76–3.47 Å; Mo has 12 neighbours at 2.60–3.15 Å.

The lowest states of the two searches for HfMo, in the potential:
group  atoms  Å³/atom  meV/atom
Fd-3m     24    19.22       0.0
Fd-3m     24    19.22       0.0
R-3m      26    18.79      24.6
R-3m      26    18.79      24.6
Imma       4    18.39      26.0
Imma       4    18.39      26.0
R-3m       6    18.91      42.9
R-3m       6    18.91      42.9
P1        24    18.39      43.5
Cm        12    18.41      44.7
P21/m      8    18.40      45.3
P1        24    18.92      46.2

The lowest of them:
Fd-3m (origin choice 1); a 12.266, b 12.266, c 12.266, α 90.0, β 90.0, γ 90.0
Hf 48f 0.500 0.192 0.500
Mo 16d 0.125 0.625 0.125
Mo 32e 0.417 0.417 0.417
Hf has 14 neighbours at 2.91–3.33 Å; Mo has 12 neighbours at 2.66–3.12 Å.
